# More states and competing phases in DFT: SrLi2ThO4

DFT here is VASP in r²SCAN+rVV10.

S17, as DFT relaxed it:
P-1; a 6.125, b 6.563, c 6.714, α 63.1, β 89.6, γ 90.0
Sr 2i 0.143 0.261 0.959
Li 2i 0.826 0.706 0.615
Li 2i 0.322 0.792 0.892
Th 2i 0.353 0.764 0.457
O 2i 0.103 0.702 0.739
O 2i 0.312 0.365 0.594
O 2i 0.585 0.830 0.717
O 2i 0.787 0.161 0.875
Sr has 6 O at 2.43–2.62 Å; Li has 3 O at 1.85–1.95 Å; Th has 6 O at 2.23–2.44 Å.

The relaxation of S17 on the coarser k-mesh, printed by the script:
step   energy/eV  volume/Å³  force/(eV/Å)  pressure/GPa  cycles
   1  -296.24709     248.24        0.0789        -2.282       8
   2  -296.29318    243.302        0.0716        -0.777      14
   3  -296.30256    240.686         0.024          0.05      12
   4  -296.30294     240.74         0.011         0.029      15

VASP's OSZICAR for S17, on the final 4×4×4 k-mesh:
       N       E                     dE             d eps       ncg     rms          rms(c)
DAV:   1    -0.296411115471E+03   -0.29641E+03   -0.39304E+00  7572   0.133E+01    0.165E+01
DAV:   2    -0.296311037860E+03    0.10008E+00   -0.55414E-01  8640   0.562E+00    0.961E+00
DAV:   3    -0.296306358581E+03    0.46793E-02   -0.14573E-01  8488   0.186E+00    0.186E+00
DAV:   4    -0.296302978182E+03    0.33804E-02   -0.36825E-02  8924   0.127E+00    0.136E+00
DAV:   5    -0.296303454419E+03   -0.47624E-03   -0.31274E-03  9408   0.297E-01    0.504E-01
DAV:   6    -0.296302956097E+03    0.49832E-03   -0.20768E-03  9352   0.274E-01    0.125E-01
DAV:   7    -0.296302972900E+03   -0.16803E-04   -0.30827E-04  8232   0.838E-02    0.104E-01
DAV:   8    -0.296302968635E+03    0.42651E-05   -0.22599E-05  7696   0.295E-02
   1 F= -.29630297E+03 E0= -.29630297E+03  d E =-.221472E-19

S6, as DFT relaxed it:
P21; a 3.629, b 11.811, c 5.369, α 90.0, β 91.3, γ 90.0
Sr 2a 0.983 0.644 0.716
Li 2a 0.012 0.940 0.646
Li 2a 0.449 0.568 0.177
Th 2a 0.503 0.364 0.795
O 2a 0.512 0.014 0.494
O 2a 0.986 0.961 0.998
O 2a 0.509 0.201 0.006
O 2a 0.005 0.808 0.441
Sr has 6 O at 2.44–2.67 Å; Li has 3 or 4 O at 1.86–2.21 Å; Th has 6 O at 2.23–2.43 Å.

The relaxation of S6 on the coarser k-mesh, printed by the script:
step   energy/eV  volume/Å³  force/(eV/Å)  pressure/GPa  cycles
   1  -296.43004    236.563        0.0633        -2.449      11
   2  -296.47983    229.822        0.0351         0.162      13
   3  -296.48041    230.171        0.0282        -0.014      17
   4  -296.48051    230.214        0.0242        -0.033      16
   5  -296.48032    230.105        0.0253        -0.013      17
   6  -296.48059    230.089        0.0044         0.024      16

VASP's OSZICAR for S6, on the final 6×4×2 k-mesh:
       N       E                     dE             d eps       ncg     rms          rms(c)
DAV:   1    -0.296585643260E+03   -0.29659E+03   -0.41705E+00  5600   0.134E+01    0.176E+01
DAV:   2    -0.296487396244E+03    0.98247E-01   -0.57308E-01  6904   0.585E+00    0.101E+01
DAV:   3    -0.296484671463E+03    0.27248E-02   -0.13828E-01  6896   0.196E+00    0.179E+00
DAV:   4    -0.296481479452E+03    0.31920E-02   -0.28492E-02  6976   0.117E+00    0.125E+00
DAV:   5    -0.296481993931E+03   -0.51448E-03   -0.54745E-03  7104   0.400E-01    0.393E-01
DAV:   6    -0.296481595623E+03    0.39831E-03   -0.15540E-03  7440   0.284E-01    0.114E-01
DAV:   7    -0.296481608947E+03   -0.13323E-04   -0.30864E-04  6672   0.834E-02    0.669E-02
DAV:   8    -0.296481603340E+03    0.56068E-05   -0.37688E-05  6248   0.644E-02    0.363E-02
DAV:   9    -0.296481596855E+03    0.64855E-05   -0.76855E-06  3400   0.274E-02    0.154E-02
DAV:  10    -0.296481595916E+03    0.93846E-06   -0.40244E-06  3064   0.131E-02
   1 F= -.29648160E+03 E0= -.29648160E+03  d E =-.807356E-18

S22, as DFT relaxed it:
P1; a 5.876, b 8.461, c 16.991, α 93.5, β 99.4, γ 95.9
Sr 0.820 0.879 0.900
Sr 0.178 0.103 0.584
Sr 0.196 0.617 0.351
Sr 0.818 0.373 0.648
Sr 0.820 0.884 0.406
Sr 0.161 0.096 0.082
Sr 0.766 0.350 0.141
Sr 0.160 0.601 0.834
Li 0.790 0.228 0.787
Li 0.212 0.756 0.700
Li 0.392 0.360 0.744
Li 0.440 0.887 0.502
Li 0.590 0.619 0.741
Li 0.797 0.718 0.540
Li 0.218 0.256 0.452
Li 0.904 0.623 0.223
Li 0.791 0.242 0.283
Li 0.223 0.769 0.201
Li 0.247 0.341 0.237
Li 0.536 0.601 0.242
Li 0.763 0.721 0.037
Li 0.184 0.252 0.946
Li 0.393 0.859 0.996
Li 0.576 0.115 0.986
Th 0.299 0.058 0.808
Th 0.705 0.921 0.677
Th 0.304 0.565 0.561
Th 0.704 0.409 0.429
Th 0.306 0.062 0.313
Th 0.691 0.924 0.178
Th 0.269 0.559 0.059
Th 0.676 0.420 0.925
O 0.318 0.839 0.606
O 0.778 0.943 0.551
O 0.998 0.141 0.713
O 0.504 0.153 0.707
O 0.497 0.830 0.782
O 0.007 0.842 0.776
O 0.687 0.149 0.883
O 0.240 0.022 0.940
O 0.303 0.334 0.354
O 0.774 0.475 0.293
O 0.992 0.635 0.464
O 0.513 0.655 0.460
O 0.495 0.347 0.530
O 0.008 0.340 0.524
O 0.694 0.646 0.636
O 0.245 0.527 0.693
O 0.300 0.832 0.104
O 0.736 0.956 0.046
O 0.997 0.151 0.211
O 0.492 0.147 0.200
O 0.494 0.828 0.280
O 0.004 0.835 0.267
O 0.695 0.149 0.369
O 0.230 0.016 0.436
O 0.295 0.332 0.854
O 0.743 0.457 0.797
O 0.973 0.639 0.964
O 0.479 0.647 0.959
O 0.463 0.327 0.027
O 0.979 0.339 0.025
O 0.670 0.639 0.137
O 0.194 0.536 0.193
Sr has 7 O at 2.38–2.99 Å; Li has 3 or 4 O at 1.84–2.17 Å; Th has 7 O at 2.25–2.53 Å.

The relaxation of S22 on the coarser k-mesh, printed by the script:
step    energy/eV  volume/Å³  force/(eV/Å)  pressure/GPa  cycles
   1  -1187.14989    852.969        0.1775        -2.907      10
   2  -1187.37613    836.137        0.0688        -1.065      14
   3  -1187.40903    826.119        0.0502         0.056      14
   4  -1187.41032    826.198         0.029         0.058      17

VASP's OSZICAR for S22, on the final 4×3×2 k-mesh:
       N       E                     dE             d eps       ncg     rms          rms(c)
DAV:   1    -0.118825352476E+04   -0.11883E+04   -0.19775E+01 12135   0.128E+01    0.335E+01
DAV:   2    -0.118747296852E+04    0.78056E+00   -0.43450E+00 13590   0.826E+00    0.171E+01
DAV:   3    -0.118745901273E+04    0.13956E-01   -0.65317E-01 12885   0.266E+00    0.427E+00
DAV:   4    -0.118745161589E+04    0.73968E-02   -0.14757E-01 13065   0.141E+00    0.257E+00
DAV:   5    -0.118745244322E+04   -0.82734E-03   -0.52856E-02 12930   0.706E-01    0.924E-01
DAV:   6    -0.118745083956E+04    0.16037E-02   -0.74991E-03 12765   0.387E-01    0.320E-01
DAV:   7    -0.118745087938E+04   -0.39818E-04   -0.28009E-03 13425   0.153E-01    0.819E-02
DAV:   8    -0.118745088039E+04   -0.10158E-05   -0.42073E-04 12900   0.811E-02    0.500E-02
DAV:   9    -0.118745088071E+04   -0.32016E-06   -0.51103E-05  8235   0.388E-02
   1 F= -.11874509E+04 E0= -.11874509E+04  d E =-.647247E-31

S23, as DFT relaxed it:
P1; a 5.878, b 8.471, c 16.958, α 93.7, β 99.7, γ 95.6
Sr 0.811 0.871 0.900
Sr 0.167 0.101 0.589
Sr 0.203 0.616 0.350
Sr 0.828 0.380 0.653
Sr 0.827 0.879 0.402
Sr 0.157 0.106 0.069
Sr 0.762 0.351 0.147
Sr 0.163 0.600 0.838
Li 0.779 0.225 0.789
Li 0.203 0.758 0.702
Li 0.407 0.362 0.746
Li 0.414 0.865 0.501
Li 0.594 0.621 0.744
Li 0.799 0.729 0.541
Li 0.217 0.257 0.452
Li 0.911 0.626 0.223
Li 0.791 0.234 0.288
Li 0.227 0.770 0.201
Li 0.249 0.340 0.236
Li 0.539 0.606 0.241
Li 0.768 0.714 0.038
Li 0.602 0.124 0.492
Li 0.397 0.847 0.999
Li 0.565 0.107 0.987
Th 0.285 0.064 0.815
Th 0.690 0.923 0.680
Th 0.307 0.560 0.564
Th 0.709 0.425 0.427
Th 0.304 0.063 0.311
Th 0.689 0.922 0.176
Th 0.265 0.549 0.059
Th 0.675 0.412 0.928
O 0.302 0.832 0.605
O 0.748 0.958 0.546
O 0.981 0.140 0.713
O 0.491 0.149 0.708
O 0.488 0.831 0.781
O 0.993 0.841 0.775
O 0.680 0.143 0.885
O 0.247 0.994 0.939
O 0.305 0.337 0.355
O 0.777 0.479 0.297
O 0.001 0.642 0.466
O 0.517 0.654 0.461
O 0.505 0.333 0.529
O 0.010 0.342 0.524
O 0.691 0.649 0.635
O 0.246 0.526 0.692
O 0.305 0.832 0.105
O 0.739 0.951 0.046
O 0.996 0.150 0.215
O 0.494 0.148 0.206
O 0.499 0.832 0.282
O 0.008 0.837 0.271
O 0.694 0.151 0.381
O 0.253 0.023 0.441
O 0.313 0.338 0.848
O 0.748 0.455 0.797
O 0.974 0.633 0.964
O 0.483 0.640 0.962
O 0.463 0.325 0.033
O 0.964 0.348 0.037
O 0.675 0.641 0.140
O 0.201 0.539 0.197
Sr has 6 or 7 O at 2.37–2.97 Å; Li has 3 or 4 O at 1.83–2.16 Å; Th has 7 O at 2.28–2.59 Å.

The relaxation of S23 on the coarser k-mesh, printed by the script:
step    energy/eV  volume/Å³  force/(eV/Å)  pressure/GPa  cycles
   1  -1187.18077    851.988        0.1814        -2.914      10
   2  -1187.40724    835.338        0.0835        -1.058      14
   3  -1187.44221    825.132        0.0552         0.079      15
   4  -1187.44507    825.633        0.0249         0.021      16

VASP's OSZICAR for S23, on the final 4×3×2 k-mesh:
       N       E                     dE             d eps       ncg     rms          rms(c)
DAV:   1    -0.118761225310E+04   -0.11876E+04   -0.16171E+01  9645   0.150E+01    0.305E+01
DAV:   2    -0.118752105388E+04    0.91199E-01   -0.15254E+00 11685   0.472E+00    0.170E+01
DAV:   3    -0.118751487684E+04    0.61770E-02   -0.66087E-01 12975   0.212E+00    0.382E+00
DAV:   4    -0.118749072319E+04    0.24154E-01   -0.11582E-01 12705   0.106E+00    0.311E+00
DAV:   5    -0.118749153288E+04   -0.80970E-03   -0.12028E-02 15180   0.358E-01    0.199E+00
DAV:   6    -0.118748394779E+04    0.75851E-02   -0.34727E-02 13590   0.555E-01    0.307E-01
DAV:   7    -0.118748439031E+04   -0.44251E-03   -0.47686E-03 12210   0.155E-01    0.488E-01
DAV:   8    -0.118748431484E+04    0.75467E-04   -0.37253E-04 14265   0.623E-02    0.218E-01
DAV:   9    -0.118748425497E+04    0.59864E-04   -0.20709E-04 11340   0.495E-02    0.527E-02
DAV:  10    -0.118748425227E+04    0.27012E-05   -0.13843E-05  6345   0.149E-02
   1 F= -.11874843E+04 E0= -.11874843E+04  d E =-.385942E-36

S35, as DFT relaxed it:
P-1; a 5.976, b 6.195, c 17.305, α 94.8, β 97.0, γ 97.6
Sr 2i 0.278 0.392 0.929
Sr 2i 0.391 0.473 0.743
Sr 2i 0.971 0.244 0.590
Li 2i 0.795 0.578 0.876
Li 2i 0.881 0.286 0.789
Li 2i 0.173 0.814 0.897
Li 2i 0.508 0.050 0.766
Li 2i 0.466 0.404 0.554
Li 2i 0.834 0.656 0.564
Th 2i 0.940 0.831 0.735
Th 2i 0.736 0.032 0.931
Th 2i 0.591 0.124 0.405
O 2i 0.050 0.069 0.852
O 2i 0.612 0.293 0.850
O 2i 0.064 0.570 0.817
O 2i 0.628 0.799 0.815
O 2i 0.728 0.095 0.687
O 2i 0.450 0.779 0.974
O 2i 0.956 0.763 0.974
O 2i 0.236 0.081 0.689
O 2i 0.726 0.893 0.500
O 2i 0.718 0.400 0.499
O 2i 0.372 0.374 0.355
O 2i 0.120 0.636 0.645
Sr has 6 O at 2.40–2.71 Å; Li has 4 O at 1.86–2.11 Å; Th has 7 O at 2.25–2.65 Å.

The relaxation of S35 on the coarser k-mesh, printed by the script:
step   energy/eV  volume/Å³  force/(eV/Å)  pressure/GPa  cycles
   1  -890.08084    645.505        0.1335        -2.811      11
   2  -890.24739    627.158        0.0399         0.097      14

VASP's OSZICAR for S35, on the final 4×4×2 k-mesh:
       N       E                     dE             d eps       ncg     rms          rms(c)
DAV:   1    -0.890728988408E+03   -0.89073E+03   -0.14391E+01 12528   0.138E+01    0.293E+01
DAV:   2    -0.890285549953E+03    0.44344E+00   -0.26590E+00 14152   0.879E+00    0.152E+01
DAV:   3    -0.890303576953E+03   -0.18027E-01   -0.75460E-01 13776   0.306E+00    0.370E+00
DAV:   4    -0.890278228774E+03    0.25348E-01   -0.15347E-01 13752   0.207E+00    0.202E+00
DAV:   5    -0.890279626012E+03   -0.13972E-02   -0.55410E-02 13824   0.762E-01    0.691E-01
DAV:   6    -0.890278897366E+03    0.72865E-03   -0.42742E-03 13376   0.297E-01    0.419E-01
DAV:   7    -0.890278864632E+03    0.32733E-04   -0.35496E-03 14824   0.234E-01    0.905E-02
DAV:   8    -0.890278765391E+03    0.99241E-04   -0.66686E-04 13440   0.137E-01    0.351E-02
DAV:   9    -0.890278767627E+03   -0.22361E-05   -0.11266E-04 11440   0.298E-02
   1 F= -.89027877E+03 E0= -.89027877E+03  d E =-.716017E-23

S13, as DFT relaxed it:
P1; a 5.821, b 8.488, c 13.162, α 74.6, β 79.5, γ 81.1
Sr 0.287 0.481 0.903
Sr 0.299 0.152 0.578
Sr 0.646 0.188 0.753
Sr 0.291 0.822 0.244
Sr 0.675 0.864 0.424
Sr 0.791 0.050 0.126
Li 0.176 0.704 0.068
Li 0.789 0.286 0.936
Li 0.577 0.882 0.006
Li 0.290 0.163 0.001
Li 0.054 0.386 0.751
Li 0.893 0.956 0.580
Li 0.682 0.514 0.656
Li 0.268 0.828 0.677
Li 0.166 0.046 0.399
Li 0.789 0.637 0.270
Li 0.692 0.180 0.321
Li 0.293 0.496 0.338
Th 0.685 0.530 0.085
Th 0.767 0.728 0.787
Th 0.193 0.276 0.210
Th 0.792 0.390 0.454
Th 0.142 0.955 0.881
Th 0.186 0.615 0.544
O 0.472 0.702 0.948
O 0.002 0.322 0.056
O 0.297 0.546 0.183
O 0.164 0.614 0.725
O 0.792 0.404 0.262
O 0.715 0.453 0.810
O 0.965 0.694 0.941
O 0.504 0.309 0.058
O 0.484 0.398 0.596
O 0.973 0.964 0.723
O 0.229 0.218 0.850
O 0.180 0.284 0.394
O 0.763 0.061 0.931
O 0.713 0.126 0.483
O 0.974 0.379 0.606
O 0.458 0.940 0.741
O 0.468 0.059 0.277
O 0.499 0.620 0.393
O 0.241 0.888 0.522
O 0.220 0.943 0.052
O 0.786 0.730 0.605
O 0.701 0.761 0.143
O 0.984 0.047 0.281
O 0.997 0.633 0.390
Sr has 7 O at 2.47–2.82 Å; Li has 4 O at 1.85–2.29 Å; Th has 7 O at 2.28–2.72 Å.

The relaxation of S13 on the coarser k-mesh, printed by the script:
step   energy/eV  volume/Å³  force/(eV/Å)  pressure/GPa  cycles
   1   -890.7232    633.117        0.1524        -2.954      11
   2  -890.90231    619.444        0.0613         -1.02      14
   3  -890.92153    611.895        0.0482         0.122      17
   4  -890.92356    612.627        0.0206         0.032      15

VASP's OSZICAR for S13, on the final 4×3×2 k-mesh:
       N       E                     dE             d eps       ncg     rms          rms(c)
DAV:   1    -0.891355179060E+03   -0.89136E+03   -0.13653E+01  8464   0.130E+01    0.287E+01
DAV:   2    -0.890970327438E+03    0.38485E+00   -0.24580E+00 10032   0.757E+00    0.148E+01
DAV:   3    -0.890970764734E+03   -0.43730E-03   -0.44708E-01  9720   0.220E+00    0.358E+00
DAV:   4    -0.890960326435E+03    0.10438E-01   -0.86246E-02  9456   0.133E+00    0.229E+00
DAV:   5    -0.890961990353E+03   -0.16639E-02   -0.30581E-02 10424   0.632E-01    0.791E-01
DAV:   6    -0.890960712537E+03    0.12778E-02   -0.53785E-03  9800   0.316E-01    0.324E-01
DAV:   7    -0.890960764647E+03   -0.52110E-04   -0.14390E-03 10376   0.126E-01    0.132E-01
DAV:   8    -0.890960699345E+03    0.65302E-04   -0.45207E-04  9176   0.864E-02    0.360E-02
DAV:   9    -0.890960690110E+03    0.92352E-05   -0.49108E-05  5904   0.389E-02
   1 F= -.89096069E+03 E0= -.89096069E+03  d E =-.162551E-14

S21, as DFT relaxed it:
P1; a 7.342, b 8.354, c 8.502, α 64.9, β 65.3, γ 64.8
Sr 0.212 0.974 0.097
Sr 0.294 0.525 0.405
Sr 0.711 0.591 0.987
Sr 0.791 0.013 0.908
Li 0.867 0.341 0.293
Li 0.643 0.165 0.186
Li 0.997 0.692 0.168
Li 0.589 0.833 0.300
Li 0.355 0.830 0.819
Li 0.134 0.658 0.689
Li 0.404 0.179 0.700
Li 0.986 0.313 0.842
Th 0.277 0.418 0.014
Th 0.220 0.081 0.483
Th 0.775 0.922 0.525
Th 0.708 0.479 0.585
O 0.503 0.188 0.432
O 0.148 0.093 0.770
O 0.843 0.168 0.563
O 0.078 0.405 0.334
O 0.422 0.090 0.175
O 0.663 0.347 0.905
O 0.010 0.300 0.067
O 0.374 0.427 0.708
O 0.025 0.693 0.919
O 0.648 0.582 0.309
O 0.323 0.649 0.074
O 0.569 0.927 0.820
O 0.916 0.588 0.646
O 0.142 0.856 0.445
O 0.504 0.797 0.572
O 0.845 0.913 0.231
Sr has 7 O at 2.45–2.74 Å; Li has 4 O at 1.87–2.21 Å; Th has 7 O at 2.30–2.68 Å.

The relaxation of S21 on the coarser k-mesh, printed by the script:
step   energy/eV  volume/Å³  force/(eV/Å)  pressure/GPa  cycles
   1  -593.67928    422.287        0.1526         -2.92      10
   2  -593.81094     410.03         0.065        -0.275      14
   3  -593.81272      408.8        0.0445          0.05      15
   4  -593.81325    408.807        0.0104         0.037      16

VASP's OSZICAR for S21, on the final 4×3×3 k-mesh:
       N       E                     dE             d eps       ncg     rms          rms(c)
DAV:   1    -0.594104564733E+03   -0.59410E+03   -0.88103E+00  8008   0.130E+01    0.238E+01
DAV:   2    -0.593823843503E+03    0.28072E+00   -0.16805E+00  9200   0.727E+00    0.127E+01
DAV:   3    -0.593818371507E+03    0.54720E-02   -0.25853E-01  8976   0.188E+00    0.298E+00
DAV:   4    -0.593814227686E+03    0.41438E-02   -0.55602E-02  8752   0.127E+00    0.180E+00
DAV:   5    -0.593815460935E+03   -0.12332E-02   -0.91530E-03  9288   0.361E-01    0.559E-01
DAV:   6    -0.593814886685E+03    0.57425E-03   -0.30459E-03  9320   0.275E-01    0.141E-01
DAV:   7    -0.593814937104E+03   -0.50419E-04   -0.43211E-04  8464   0.734E-02    0.450E-02
DAV:   8    -0.593814918033E+03    0.19071E-04   -0.62390E-05  7320   0.426E-02    0.350E-02
DAV:   9    -0.593814914164E+03    0.38691E-05   -0.88344E-06  4456   0.225E-02
   1 F= -.59381491E+03 E0= -.59381491E+03  d E =-.137556E-11

Li8ThO6, as DFT relaxed it:
R-3; a 5.643, b 5.643, c 16.478, α 90.0, β 90.0, γ 120.0
Li 6c 0.333 0.667 0.298
Li 18f 0.382 0.028 0.126
Th 3a 0.000 0.000 0.000
O 18f 0.670 0.979 0.088
Li has 3 or 4 O at 1.88–2.07 Å; Th has 6 O at 2.32 Å.

The relaxation of Li8ThO6 on the coarser k-mesh, printed by the script:
step   energy/eV  volume/Å³  force/(eV/Å)  pressure/GPa  cycles
   1   -176.1975    155.037        0.1673        -1.111       9
   2  -176.23324    151.586        0.0335         0.016      12
   3  -176.23498    151.491        0.0087         0.035      10

VASP's OSZICAR for Li8ThO6, on the final 5×6×4 k-mesh:
       N       E                     dE             d eps       ncg     rms          rms(c)
DAV:   1    -0.176279641116E+03   -0.17628E+03   -0.24492E+00  8224   0.128E+01    0.393E+00
DAV:   2    -0.176239470580E+03    0.40171E-01   -0.24648E-01 10600   0.457E+00    0.224E+00
DAV:   3    -0.176235008774E+03    0.44618E-02   -0.30276E-02  9456   0.904E-01    0.866E-01
DAV:   4    -0.176234634294E+03    0.37448E-03   -0.77761E-03 11696   0.705E-01    0.512E-01
DAV:   5    -0.176234786656E+03   -0.15236E-03   -0.99866E-04 11160   0.191E-01    0.132E-01
DAV:   6    -0.176234753210E+03    0.33445E-04   -0.24706E-04  9720   0.147E-01    0.229E-02
DAV:   7    -0.176234759161E+03   -0.59506E-05   -0.32881E-05  8560   0.359E-02    0.372E-02
DAV:   8    -0.176234759401E+03   -0.24034E-06   -0.20944E-06  5600   0.139E-02
   1 F= -.17623476E+03 E0= -.17623476E+03  d E =-.151112E-40

Sr2ThO4, as DFT relaxed it:
Pbam; a 6.131, b 10.476, c 3.676, α 90.0, β 90.0, γ 90.0
Sr 4h 0.443 0.179 0.500
Th 2a 0.500 0.500 0.000
O 4h 0.269 0.460 0.500
O 4g 0.652 0.301 0.000
Sr has 6 O at 2.47–2.64 Å; Th has 6 O at 2.28–2.36 Å.

The relaxation of Sr2ThO4 on the coarser k-mesh, printed by the script:
step   energy/eV  volume/Å³  force/(eV/Å)  pressure/GPa  cycles
   1  -320.21602    239.141        0.1647        -0.916       9
   2  -320.23711    236.066        0.0099          0.03      17

VASP's OSZICAR for Sr2ThO4, on the final 6×4×3 k-mesh:
       N       E                     dE             d eps       ncg     rms          rms(c)
DAV:   1    -0.320422213227E+03   -0.32042E+03   -0.49175E+00  5824   0.129E+01    0.233E+01
DAV:   2    -0.320242629192E+03    0.17958E+00   -0.93057E-01  5856   0.632E+00    0.118E+01
DAV:   3    -0.320236392865E+03    0.62363E-02   -0.13680E-01  5856   0.185E+00    0.209E+00
DAV:   4    -0.320237061158E+03   -0.66829E-03   -0.11870E-02  6088   0.641E-01    0.140E+00
DAV:   5    -0.320237173930E+03   -0.11277E-03   -0.23970E-03  5888   0.277E-01    0.203E-01
DAV:   6    -0.320237163504E+03    0.10426E-04   -0.31072E-04  5568   0.132E-01    0.602E-02
DAV:   7    -0.320237168605E+03   -0.51003E-05   -0.31315E-05  4800   0.311E-02    0.243E-02
DAV:   8    -0.320237171267E+03   -0.26628E-05   -0.57047E-06  3136   0.289E-02
   1 F= -.32023717E+03 E0= -.32023717E+03  d E =-.817848E-17
